# Inelastic neutron scattering: Co3Mo5F26, polymorph F3

The nominal charges in Co3Mo5F26 are Co +2, Mo +4 and F -1.

Inelastic neutron scattering of polymorph F3: peaks of a powder's coherent one-phonon spectrum at 20 K, from the learned potential's phonons, averaged over Q from 2 to 10 1/Å
Polymorph F3's values are those of ordering F3-1 (P1, 34 atoms) alone. It stands for 97% of the weight at 300 K, which is its own and that of any other orderings that weren't calculated and are assigned to it. It is periodic, so disorder among the sites isn't included.
A peak is a bin, 1.12 meV wide, that stands over three combined standard errors above the dip between it and any higher one. The search starts after the first bin that lies wholly above 0.1 THz, and at most the ten highest are listed.
| Energy (meV) | THz | S (fm² per meV and atom) | Standard error of S over ten batches of directions |
| --- | --- | --- | --- |
| 3.9 | 0.94 | 0.1551 | ±0.0066 |
| 10.6 | 2.56 | 0.1638 | ±0.0025 |
| 17.3 | 4.18 | 0.1007 | ±0.0022 |
| 24.0 | 5.80 | 0.0839 | ±0.0011 |
| 29.6 | 7.15 | 0.0656 | ±0.0010 |
| 37.4 | 9.04 | 0.0403 | ±0.0007 |
| 40.8 | 9.85 | 0.0425 | ±0.0002 |
| 44.1 | 10.66 | 0.0222 | ±0.0005 |
| 65.3 | 15.79 | 0.0292 | ±0.0004 |
| 68.7 | 16.60 | 0.0244 | ±0.0005 |

Limits and warnings
The bars cover the sampling alone. Incoherent scattering, absorption, scattering by several phonons and the modes' widths are left out, as is which Q and E an instrument can reach.
With the force constants interpolated between the supercell's own wave vectors, F3 has imaginary modes down to 0.48i THz, which are left out of any sum that meets them. At q = (0, 0, −1/2) in the conventional cell's reciprocal axes, interpolation gives 0.48i THz, and a supercell that holds that wave vector gives 0.50i THz. So the structure may distort when cold, and values that hang on the lowest modes are unsure.
In F3 54% of the rms force at 600 K isn't harmonic, so its values at that temperature and above are rough.
For Co in F3 46% of the rms force isn't harmonic at 300 K, so that element's motion is rough from there.
No separate long-range electric term is added to the phonons, so the splitting of longitudinal from transverse optical modes is missing at Γ and rough near it.
The potential has no spins, and magnetic scattering is left out.

Wall time and hardware
The phonons, the pair distributions and the neutron spectra together, in the learned potential, for F3 (34 atoms in the cell): 29 s on one H100 and 20 CPU cores, both shared with up to five other calculations.
